# A search for the easiest hydrolysis for S4: NaZn2AsSe

Its self-consistent runs, the preliminary ones and those for corrections included. Energies and band edges depend on the cutoff and k-points, and different programs and functionals share no zero
| Program | Functional | Cutoff (eV) | Cell | Å³/atom | k-points | Energy (eV) | Pressure (GPa) | Largest force (eV/Å) |
| --- | --- | --- | --- | --- | --- | --- | --- | --- |
| VASP | r2scan+rvv10 (spin) | 500 | Zn1Se1 | 22.706 | 10 | −24.29481 |  | 0.0000 |
| VASP | r2scan+rvv10 | 600 | Zn1Se1 | 22.578 | 8 | −24.25036 | −0.082 | 0.0000 |
| VASP | r2scan+rvv10 | 600 | Zn1Se1 | 22.578 | 22 | −24.31067 | −0.238 | 0.0000 |
| VASP | r2scan+rvv10 (spin) | 500 | Na1Zn4As3 | 20.138 | 8 | −82.87918 |  | 0.1305 |
| VASP | r2scan+rvv10 | 600 | Na1Zn4As3 | 19.825 | 8 | −82.88875 | −0.038 | 0.0118 |
| VASP | r2scan+rvv10 | 600 | Na1Zn4As3 | 19.825 | 28 | −82.90864 | 0.006 | 0.0146 |
| VASP | r2scan+rvv10 | 600 | Na1Zn4As3 | 19.825 | 20 | −82.89193 | 0.011 | 0.0151 |
| VASP | r2scan+rvv10 (spin) | 500 | Na16Zn12Se20 | 22.815 | 4 | −488.94124 |  | 0.1172 |
| VASP | r2scan+rvv10 | 600 | Na16Zn12Se20 | 22.121 | 3 | −488.89420 | 0.017 | 0.0165 |
| VASP | r2scan+rvv10 | 600 | Na16Zn12Se20 | 22.121 | 11 | −489.11726 | 0.032 | 0.0215 |
| VASP | r2scan+rvv10 | 600 | O1H2 | 650.000 | 1 | −15.06427 | −0.002 | 0.0012 |
| VASP | r2scan+rvv10 | 600 | Se1H2 | 650.000 | 1 | −20.67330 | −0.001 | 0.0004 |
| VASP | r2scan+rvv10 (spin) | 500 | H16Na8O16Zn4 | 9.612 | 6 | −269.62778 |  | 0.2582 |
| VASP | r2scan+rvv10 | 600 | H16Na8O16Zn4 | 9.236 | 5 | −269.82667 | −0.037 | 0.0355 |
| VASP | r2scan+rvv10 | 600 | H16Na8O16Zn4 | 9.236 | 20 | −269.82773 | −0.076 | 0.0358 |
| VASP | r2scan+rvv10 (spin) | 500 | Zn48As32 | 20.322 | 3 | −881.33145 |  | 0.0959 |
| VASP | r2scan+rvv10 | 600 | Zn48As32 | 19.921 | 3 | −881.49236 | −0.033 | 0.0053 |
| VASP | r2scan+rvv10 | 600 | Zn48As32 | 19.921 | 9 | −881.47389 | 0.191 | 0.0049 |
| VASP | r2scan+rvv10 | 600 | Zn48As32 | 19.921 | 5 | −881.37542 | 0.059 | 0.0059 |
| VASP | r2scan+rvv10 (spin) | 500 | Na8Zn8H24O24 | 9.972 | 5 | −403.24745 |  | 0.1993 |
| VASP | r2scan+rvv10 | 600 | Na8Zn8H24O24 | 9.210 | 3 | −403.81779 | −0.026 | 0.0136 |
| VASP | r2scan+rvv10 | 600 | Na8Zn8H24O24 | 9.210 | 11 | −403.83108 | −0.062 | 0.0130 |
| VASP | r2scan+rvv10 (spin) | 500 | Na8Zn8Se12 | 23.282 | 6 | −292.89008 |  | 0.0422 |
| VASP | r2scan+rvv10 | 600 | Na8Zn8Se12 | 22.770 | 4 | −292.90441 | 0.014 | 0.0122 |
| VASP | r2scan+rvv10 | 600 | Na8Zn8Se12 | 22.770 | 14 | −292.93513 | 0.047 | 0.0120 |
